# More states and competing phases in DFT: CeV3SbF20

DFT here is VASP in r²SCAN+rVV10.

CeSbF8, as DFT relaxed it:
Pbcn; a 7.242, b 5.517, c 13.511, α 90.0, β 90.0, γ 90.0
Ce 4c 0.000 0.522 0.750
Sb 4a 0.000 0.000 0.500
F 8d 0.783 0.832 0.764
F 8d 0.946 0.780 0.106
F 8d 0.049 0.262 0.412
F 8d 0.753 0.998 0.461
Ce has 8 F at 2.31–2.59 Å; Sb has 6 F at 1.87–1.92 Å.

The relaxation of CeSbF8 on the coarser k-mesh, printed by the script:
step   energy/eV  volume/Å³  force/(eV/Å)  pressure/GPa  cycles
   1  -443.53972    543.014        0.6149          2.58      40
   2  -443.55022    532.225        0.5913         3.227      17
   3  -443.67995     539.23          0.07        -0.481      18
   4  -443.67502    544.539        0.1323        -0.426      20
   5  -443.71003    539.405        0.0303         0.238      17
   6  -443.70773    540.968         0.009        -0.216      19
   7  -443.70989    539.843        0.0054         -0.06      13

VASP's OSZICAR for CeSbF8, on the final 4×3×2 k-mesh:
       N       E                     dE             d eps       ncg     rms          rms(c)
DAV:   1     0.765239747176E+04    0.76524E+04   -0.12877E+05 19952   0.117E+04
DAV:   2     0.300182164154E+04   -0.46506E+04   -0.39807E+04 17808   0.274E+03
DAV:   3     0.540366806107E+03   -0.24615E+04   -0.22391E+04 19152   0.814E+02
DAV:   4    -0.348231890011E+03   -0.88860E+03   -0.77955E+03 20680   0.465E+02
DAV:   5    -0.533179005246E+03   -0.18495E+03   -0.18038E+03 20168   0.306E+02
DAV:   6    -0.568752749683E+03   -0.35574E+02   -0.35119E+02 20680   0.151E+02    0.779E+01
DAV:   7    -0.448348748033E+03    0.12040E+03   -0.57653E+01 20168   0.136E+02    0.561E+01
DAV:   8    -0.442279216729E+03    0.60695E+01   -0.10442E+02 20088   0.182E+02    0.265E+01
DAV:   9    -0.446001440690E+03   -0.37222E+01   -0.25200E+01 20680   0.249E+01    0.365E+01
DAV:  10    -0.446135078185E+03   -0.13364E+00   -0.27106E+00 20728   0.119E+01    0.410E+01
DAV:  11    -0.444982538948E+03    0.11525E+01   -0.90941E-01 20568   0.137E+01    0.452E+01
DAV:  12    -0.444253236242E+03    0.72930E+00   -0.59897E-01 20664   0.465E+00    0.404E+01
DAV:  13    -0.444821268484E+03   -0.56803E+00   -0.71958E-01 18352   0.908E+00    0.557E+01
DAV:  14    -0.444755867562E+03    0.65401E-01   -0.11613E+00 18632   0.936E+00    0.630E+01
DAV:  15    -0.443843135181E+03    0.91273E+00   -0.15966E+00 19560   0.114E+01    0.345E+01
DAV:  16    -0.443801749019E+03    0.41386E-01   -0.64619E-01 20648   0.449E+00    0.293E+01
DAV:  17    -0.443797425828E+03    0.43232E-02   -0.65795E-02 20392   0.141E+00    0.286E+01
DAV:  18    -0.443752946600E+03    0.44479E-01   -0.63037E-02 20440   0.206E+00    0.236E+01
DAV:  19    -0.443697284164E+03    0.55662E-01   -0.27805E-01 18648   0.473E+00    0.449E+00
DAV:  20    -0.443707198990E+03   -0.99148E-02   -0.20953E-01 20288   0.387E+00    0.459E+00
DAV:  21    -0.443708451855E+03   -0.12529E-02   -0.25635E-02 20016   0.111E+00    0.360E+00
DAV:  22    -0.443720545982E+03   -0.12094E-01   -0.22536E-02 19952   0.155E+00    0.729E+00
DAV:  23    -0.443717307937E+03    0.32380E-02   -0.43878E-03 19432   0.583E-01    0.530E+00
DAV:  24    -0.443713040686E+03    0.42673E-02   -0.82206E-03 18608   0.676E-01    0.330E+00
DAV:  25    -0.443711268619E+03    0.17721E-02   -0.80383E-03 19352   0.420E-01    0.244E+00
DAV:  26    -0.443713082945E+03   -0.18143E-02   -0.25686E-03 18400   0.483E-01    0.373E+00
DAV:  27    -0.443713354756E+03   -0.27181E-03   -0.44376E-04 17856   0.124E-01    0.357E+00
DAV:  28    -0.443713097685E+03    0.25707E-03   -0.24670E-04 15368   0.150E-01    0.322E+00
DAV:  29    -0.443712908953E+03    0.18873E-03   -0.12166E-03 17616   0.264E-01    0.255E+00
DAV:  30    -0.443712875745E+03    0.33208E-04   -0.84469E-04 18016   0.190E-01    0.167E+00
DAV:  31    -0.443712899235E+03   -0.23491E-04   -0.21107E-04 14456   0.967E-02    0.138E+00
DAV:  32    -0.443712902820E+03   -0.35846E-05   -0.52706E-04 17840   0.175E-01    0.744E-01
DAV:  33    -0.443713068589E+03   -0.16577E-03   -0.78532E-04 18352   0.225E-01    0.662E-01
DAV:  34    -0.443713176533E+03   -0.10794E-03   -0.32125E-04 13752   0.104E-01    0.825E-01
DAV:  35    -0.443713168033E+03    0.85003E-05   -0.77936E-05  9544   0.737E-02
   1 F= -.44371317E+03 E0= -.44371317E+03  d E =-.292085E-08  mag=     4.0000

CeSb3F18, as DFT relaxed it:
P1; a 7.446, b 8.294, c 11.373, α 80.8, β 77.8, γ 79.3
Ce 0.016 0.296 0.761
Ce 0.004 0.661 0.230
Sb 0.779 0.717 0.518
Sb 0.247 0.240 0.476
Sb 0.514 0.315 0.865
Sb 0.937 0.195 0.153
Sb 0.079 0.767 0.834
Sb 0.452 0.792 0.195
F 0.345 0.437 0.978
F 0.282 0.114 0.630
F 0.989 0.243 0.555
F 0.722 0.203 0.756
F 0.197 0.148 0.122
F 0.496 0.255 0.419
F 0.964 0.244 0.979
F 0.249 0.050 0.408
F 0.519 0.989 0.214
F 0.845 0.555 0.649
F 0.797 0.541 0.419
F 0.464 0.460 0.728
F 0.332 0.752 0.828
F 0.322 0.205 0.838
F 0.785 0.900 0.591
F 0.216 0.419 0.573
F 0.712 0.432 0.876
F 0.525 0.726 0.570
F 0.187 0.866 0.244
F 0.686 0.279 0.163
F 0.088 0.530 0.831
F 0.710 0.688 0.157
F 0.039 0.694 0.445
F 0.046 0.003 0.840
F 0.763 0.847 0.362
F 0.059 0.723 0.009
F 0.583 0.145 0.982
F 0.917 0.156 0.321
F 0.109 0.796 0.665
F 0.347 0.599 0.177
F 0.166 0.392 0.345
F 0.454 0.695 0.354
F 0.976 0.423 0.154
F 0.821 0.784 0.860
F 0.443 0.852 0.031
F 0.909 0.974 0.138
Ce has 10 F at 2.34–2.67 Å; Sb has 6 F at 1.85–1.96 Å.

The relaxation of CeSb3F18 on the coarser k-mesh, printed by the script:
step   energy/eV  volume/Å³  force/(eV/Å)  pressure/GPa  cycles
   1  -437.87683      669.2        0.6396         2.722      71
   2  -437.85648      655.9        0.6401         3.302      48
   3   -438.0496    671.848        0.1288         0.001      21
   4  -438.04043    661.572        0.1292        -0.177      17
   5  -438.06374    665.595         0.057         -0.07      17
   6  -438.06671    666.869        0.0319        -0.016      20
   7  -438.06674     669.29        0.0312        -0.148      20

VASP's OSZICAR for CeSb3F18, on the final 3×3×2 k-mesh:
       N       E                     dE             d eps       ncg     rms          rms(c)
DAV:   1     0.121370657760E+05    0.12137E+05   -0.87602E+04 16056   0.136E+04
DAV:   2     0.512645285248E+04   -0.70106E+04   -0.60535E+04 11512   0.255E+03
DAV:   3     0.130627579412E+04   -0.38202E+04   -0.35046E+04 13744   0.823E+02
DAV:   4     0.486249656323E+01   -0.13014E+04   -0.12009E+04 17800   0.621E+02
DAV:   5    -0.410935787197E+03   -0.41580E+03   -0.35726E+03 18384   0.492E+02
DAV:   6    -0.549054132880E+03   -0.13812E+03   -0.13258E+03 18368   0.359E+02    0.829E+01
DAV:   7    -0.438600191522E+03    0.11045E+03   -0.23709E+02 17416   0.276E+02    0.567E+01
DAV:   8    -0.433719128924E+03    0.48811E+01   -0.11016E+02 18552   0.196E+02    0.289E+01
DAV:   9    -0.439060270600E+03   -0.53411E+01   -0.38447E+01 18560   0.573E+01    0.273E+01
DAV:  10    -0.440554790439E+03   -0.14945E+01   -0.55723E+00 18184   0.194E+01    0.193E+01
DAV:  11    -0.438436705941E+03    0.21181E+01   -0.46649E+00 17776   0.388E+01    0.615E+00
DAV:  12    -0.438117634352E+03    0.31907E+00   -0.38405E+00 18240   0.257E+01    0.487E+00
DAV:  13    -0.438167953590E+03   -0.50319E-01   -0.46738E-01 18232   0.350E+00    0.489E+00
DAV:  14    -0.438110136506E+03    0.57817E-01   -0.62341E-02 18192   0.199E+00    0.430E+00
DAV:  15    -0.437985358867E+03    0.12478E+00   -0.26106E-01 16624   0.482E+00    0.645E+00
DAV:  16    -0.438031482743E+03   -0.46124E-01   -0.77213E-02 17632   0.189E+00    0.457E+00
DAV:  17    -0.438041781118E+03   -0.10298E-01   -0.28545E-02 18296   0.175E+00    0.305E+00
DAV:  18    -0.438050539720E+03   -0.87586E-02   -0.54726E-03 18168   0.459E-01    0.258E+00
DAV:  19    -0.438063725321E+03   -0.13186E-01   -0.89966E-03 16776   0.110E+00    0.183E+00
DAV:  20    -0.438067268540E+03   -0.35432E-02   -0.57597E-03 17376   0.464E-01    0.139E+00
DAV:  21    -0.438067556408E+03   -0.28787E-03   -0.38888E-03 16656   0.649E-01    0.137E+00
DAV:  22    -0.438068056223E+03   -0.49982E-03   -0.29065E-03 17008   0.603E-01    0.127E+00
DAV:  23    -0.438068302429E+03   -0.24621E-03   -0.66133E-04 15888   0.145E-01    0.103E+00
DAV:  24    -0.438068382301E+03   -0.79872E-04   -0.12053E-04  9200   0.983E-02    0.870E-01
DAV:  25    -0.438068460615E+03   -0.78314E-04   -0.51439E-05  9312   0.946E-02    0.726E-01
DAV:  26    -0.438068547461E+03   -0.86846E-04   -0.12074E-04 10464   0.101E-01    0.529E-01
DAV:  27    -0.438068658240E+03   -0.11078E-03   -0.13487E-04 12392   0.803E-02    0.401E-01
DAV:  28    -0.438068761770E+03   -0.10353E-03   -0.61719E-05  9064   0.687E-02    0.252E-01
DAV:  29    -0.438068823876E+03   -0.62106E-04   -0.31840E-05  8328   0.536E-02    0.194E-01
DAV:  30    -0.438068913821E+03   -0.89944E-04   -0.43308E-05  8592   0.745E-02    0.133E-01
DAV:  31    -0.438069011383E+03   -0.97562E-04   -0.38422E-05  8120   0.527E-02    0.929E-02
DAV:  32    -0.438069188398E+03   -0.17701E-03   -0.97383E-05  8616   0.797E-02    0.704E-02
DAV:  33    -0.438069333817E+03   -0.14542E-03   -0.11868E-04  9032   0.818E-02    0.855E-02
DAV:  34    -0.438069409973E+03   -0.76156E-04   -0.76097E-05  9168   0.666E-02    0.945E-02
DAV:  35    -0.438069497422E+03   -0.87449E-04   -0.37042E-05  8248   0.681E-02    0.129E-01
DAV:  36    -0.438069613967E+03   -0.11654E-03   -0.12752E-04  9232   0.676E-02    0.193E-01
DAV:  37    -0.438069707995E+03   -0.94028E-04   -0.90512E-05  8552   0.106E-01    0.179E-01
DAV:  38    -0.438069800309E+03   -0.92315E-04   -0.11084E-04  9896   0.581E-02    0.159E-01
DAV:  39    -0.438069865992E+03   -0.65683E-04   -0.68390E-05  8504   0.643E-02    0.137E-01
DAV:  40    -0.438069906182E+03   -0.40190E-04   -0.70704E-05  8656   0.468E-02    0.127E-01
DAV:  41    -0.438069951048E+03   -0.44867E-04   -0.29042E-05  7912   0.613E-02    0.126E-01
DAV:  42    -0.438070008731E+03   -0.57683E-04   -0.55261E-05  8240   0.520E-02    0.101E-01
DAV:  43    -0.438070074267E+03   -0.65536E-04   -0.73692E-05  8600   0.639E-02    0.471E-02
DAV:  44    -0.438070128044E+03   -0.53776E-04   -0.74967E-05  8744   0.661E-02    0.279E-02
DAV:  45    -0.438070173755E+03   -0.45711E-04   -0.71001E-05  9104   0.550E-02    0.301E-02
DAV:  46    -0.438070199305E+03   -0.25551E-04   -0.46431E-05  8040   0.529E-02    0.358E-02
DAV:  47    -0.438070230982E+03   -0.31677E-04   -0.35255E-05  7888   0.482E-02    0.529E-02
DAV:  48    -0.438070267800E+03   -0.36817E-04   -0.37329E-05  8280   0.606E-02    0.832E-02
DAV:  49    -0.438070290055E+03   -0.22255E-04   -0.24272E-05  7888   0.485E-02    0.819E-02
DAV:  50    -0.438070315933E+03   -0.25878E-04   -0.27435E-05  7688   0.517E-02    0.818E-02
DAV:  51    -0.438070346436E+03   -0.30504E-04   -0.55855E-05  8256   0.635E-02    0.853E-02
DAV:  52    -0.438070367321E+03   -0.20885E-04   -0.46074E-05  8336   0.563E-02    0.364E-02
DAV:  53    -0.438070388130E+03   -0.20809E-04   -0.57436E-05  8496   0.571E-02    0.237E-02
DAV:  54    -0.438070406661E+03   -0.18531E-04   -0.44856E-05  8160   0.567E-02    0.167E-02
DAV:  55    -0.438070424892E+03   -0.18231E-04   -0.51568E-05  8272   0.612E-02    0.186E-02
DAV:  56    -0.438070434666E+03   -0.97739E-05   -0.28348E-05  7720   0.486E-02
   1 F= -.43807043E+03 E0= -.43807043E+03  d E =-.578831E-29  mag=     2.0000

CeV3F15, as DFT relaxed it:
P1; a 4.975, b 7.405, c 13.370, α 98.8, β 90.1, γ 90.1
Ce 0.325 0.795 0.160
Ce 0.307 0.295 0.161
V 0.323 0.695 0.703
V 0.824 0.851 0.403
V 0.822 0.729 0.914
V 0.304 0.195 0.703
V 0.810 0.351 0.404
V 0.808 0.229 0.914
F 0.116 0.896 0.313
F 0.203 0.944 0.712
F 0.616 0.815 0.028
F 0.629 0.752 0.656
F 0.121 0.621 0.602
F 0.655 0.774 0.275
F 0.923 0.975 0.906
F 0.027 0.654 0.793
F 0.027 0.927 0.505
F 0.546 0.519 0.114
F 0.934 0.599 0.399
F 0.078 0.565 0.193
F 0.506 0.759 0.836
F 0.101 0.684 0.996
F 0.521 0.797 0.455
F 0.976 0.273 0.275
F 0.425 0.444 0.711
F 0.532 0.184 0.997
F 0.506 0.121 0.602
F 0.999 0.249 0.655
F 0.517 0.395 0.314
F 0.706 0.478 0.908
F 0.122 0.260 0.835
F 0.114 0.298 0.455
F 0.554 0.065 0.194
F 0.700 0.099 0.399
F 0.086 0.019 0.113
F 0.603 0.156 0.794
F 0.018 0.314 0.027
F 0.609 0.427 0.505
Ce has 8 F at 2.20–2.48 Å; V has 6 F at 1.70–1.99 Å.

The relaxation of CeV3F15 on the coarser k-mesh, printed by the script:
step   energy/eV  volume/Å³  force/(eV/Å)  pressure/GPa  cycles
   1  -368.90389    493.645        0.9541         1.571       5
   2  -368.91153    483.832         0.977         1.886      22
   3  -369.14571     484.71        0.6138         0.109       5
   4  -369.14581     484.71        0.6141         0.112       5
   5  -369.14178    494.463        0.6272        -0.373       5
   6  -369.21637     481.95        0.4358         0.163      26
   7  -369.27203      488.8        0.2803        -0.034      45
   8  -369.27838    488.128        0.1419        -0.048      22
   9  -369.28454    485.938        0.0972         0.022      27
  10  -369.28743    486.258        0.0791         0.012      23
  11  -369.28945    486.763        0.0305        -0.058      24

VASP's OSZICAR for CeV3F15, on the final 5×3×2 k-mesh:
       N       E                     dE             d eps       ncg     rms          rms(c)
DAV:   1    -0.369293434433E+03   -0.36929E+03   -0.55063E-04 24210   0.129E-01    0.604E-01
DAV:   2    -0.369294517646E+03   -0.10832E-02   -0.37640E-04 18130   0.254E-01    0.127E+00
DAV:   3    -0.369292674123E+03    0.18435E-02   -0.52468E-04 19170   0.197E-01    0.880E-02
DAV:   4    -0.369293123447E+03   -0.44932E-03   -0.25588E-04 17230   0.935E-02    0.630E-02
DAV:   5    -0.369293128117E+03   -0.46702E-05   -0.16263E-05 12060   0.378E-02
   1 F= -.36929313E+03 E0= -.36929201E+03  d E =-.223807E-02  mag=     8.0000

CeVF7, as DFT relaxed it:
P21; a 5.874, b 5.495, c 8.143, α 90.0, β 100.5, γ 90.0
Ce 2a 0.330 0.777 0.809
V 2a 0.196 0.768 0.280
F 2a 0.578 0.619 0.026
F 2a 0.468 0.950 0.285
F 2a 0.629 0.975 0.717
F 2a 0.138 0.755 0.050
F 2a 0.069 0.080 0.715
F 2a 0.005 0.050 0.265
F 2a 0.248 0.775 0.507
Ce has 8 F at 2.24–2.44 Å; V has 6 F at 1.82–1.90 Å.

The relaxation of CeVF7 on the coarser k-mesh, printed by the script:
step   energy/eV  volume/Å³  force/(eV/Å)  pressure/GPa  cycles
   1  -198.86352    253.695        1.0593         2.643     165
   2  -198.86333    258.798        1.0548         0.664      62
   3  -199.26024    256.183        0.7246         0.321       6
   4  -199.41193     256.17        0.1759         1.021      69
   5  -199.41013     256.17        0.1863         1.054       5
   6  -199.37822    261.323        0.5156         1.078      31
   7  -199.41878    260.913        0.1981        -0.518      37
   8  -199.44257    259.766        0.0735        -0.061      38
   9  -199.44552    258.225        0.0343          0.18      19
  10  -199.44615     258.42        0.0074          0.09      18

VASP's OSZICAR for CeVF7, on the final 6×6×4 k-mesh:
       N       E                     dE             d eps       ncg     rms          rms(c)
DAV:   1    -0.199476994899E+03   -0.19948E+03   -0.92204E-04 39300   0.136E-01    0.264E-01
DAV:   2    -0.199476944017E+03    0.50882E-04   -0.17705E-03 27050   0.106E-01    0.200E-01
DAV:   3    -0.199476895673E+03    0.48344E-04   -0.35645E-04 24390   0.645E-02    0.211E-02
DAV:   4    -0.199476914203E+03   -0.18531E-04   -0.14046E-05 17590   0.308E-02    0.293E-02
DAV:   5    -0.199476914525E+03   -0.32146E-06   -0.43513E-06 14620   0.309E-02
   1 F= -.19947691E+03 E0= -.19944571E+03  d E =-.624072E-01  mag=     4.0000

CeVSbF12, as DFT relaxed it:
P-1; a 5.070, b 9.367, c 9.386, α 101.5, β 92.6, γ 105.5
Ce 2i 0.658 0.292 0.306
V 2i 0.299 0.531 0.265
Sb 1a 0.000 0.000 0.000
Sb 1b 0.000 0.000 0.500
F 2i 0.061 0.540 0.823
F 2i 0.591 0.612 0.867
F 2i 0.617 0.314 0.809
F 2i 0.157 0.341 0.341
F 2i 0.618 0.543 0.377
F 2i 0.192 0.622 0.442
F 2i 0.275 0.073 0.166
F 2i 0.812 0.145 0.083
F 2i 0.786 0.862 0.094
F 2i 0.662 0.863 0.530
F 2i 0.202 0.930 0.637
F 2i 0.946 0.148 0.650
Ce has 10 F at 2.35–2.72 Å; V has 6 F at 1.69–2.01 Å; Sb has 6 F at 1.85–1.93 Å.

The relaxation of CeVSbF12 on the coarser k-mesh, printed by the script:
step   energy/eV  volume/Å³  force/(eV/Å)  pressure/GPa  cycles
   1  -307.27438    420.279        0.6091         1.761      54
   2   -307.2674    411.924        0.6326         2.285      21
   3  -307.33711    420.914        0.2393        -0.059      20
   4  -307.33953    418.394        0.1569        -0.325      24
   5  -307.35491    419.779        0.0785         0.021      23
   6  -307.35392    418.257        0.0589         0.059      22
   7  -307.35622    418.505        0.0333        -0.093      16

VASP's OSZICAR for CeVSbF12, on the final 5×3×3 k-mesh:
       N       E                     dE             d eps       ncg     rms          rms(c)
DAV:   1     0.577491038280E+04    0.57749E+04   -0.10635E+05 25984   0.100E+04
DAV:   2     0.175237332584E+04   -0.40225E+04   -0.36388E+04 27448   0.227E+03
DAV:   3     0.135123029177E+03   -0.16173E+04   -0.15014E+04 28936   0.796E+02
DAV:   4    -0.341513180692E+03   -0.47664E+03   -0.43317E+03 29440   0.431E+02
DAV:   5    -0.417705747821E+03   -0.76193E+02   -0.75003E+02 29304   0.237E+02
DAV:   6    -0.430880654927E+03   -0.13175E+02   -0.13024E+02 29432   0.107E+02    0.654E+01
DAV:   7    -0.314731241139E+03    0.11615E+03   -0.41647E+01 28400   0.134E+02    0.483E+01
DAV:   8    -0.308012670365E+03    0.67186E+01   -0.21128E+01 29440   0.516E+01    0.340E+01
DAV:   9    -0.307417228415E+03    0.59544E+00   -0.35575E+01 28728   0.833E+01    0.245E+01
DAV:  10    -0.307863097540E+03   -0.44587E+00   -0.71129E+00 28888   0.256E+01    0.293E+01
DAV:  11    -0.307315800737E+03    0.54730E+00   -0.12057E+00 29432   0.173E+01    0.380E+01
DAV:  12    -0.307289882746E+03    0.25918E-01   -0.23113E+00 27776   0.189E+01    0.119E+01
DAV:  13    -0.307402362627E+03   -0.11248E+00   -0.62655E-01 29352   0.854E+00    0.555E+00
DAV:  14    -0.307416083291E+03   -0.13721E-01   -0.12532E-01 28136   0.317E+00    0.463E+00
DAV:  15    -0.307419282259E+03   -0.31990E-02   -0.38545E-02 29248   0.147E+00    0.456E+00
DAV:  16    -0.307415981658E+03    0.33006E-02   -0.11450E-02 28272   0.996E-01    0.419E+00
DAV:  17    -0.307323243670E+03    0.92738E-01   -0.24431E-01 26432   0.430E+00    0.651E+00
DAV:  18    -0.307315058198E+03    0.81855E-02   -0.13381E-01 28312   0.281E+00    0.396E+00
DAV:  19    -0.307326242238E+03   -0.11184E-01   -0.23324E-02 27384   0.137E+00    0.216E+00
DAV:  20    -0.307331475427E+03   -0.52332E-02   -0.65115E-03 29224   0.664E-01    0.163E+00
DAV:  21    -0.307349424215E+03   -0.17949E-01   -0.23199E-02 27144   0.122E+00    0.930E-01
DAV:  22    -0.307352226558E+03   -0.28023E-02   -0.57880E-03 27216   0.465E-01    0.800E-01
DAV:  23    -0.307353259687E+03   -0.10331E-02   -0.28151E-03 28096   0.298E-01    0.544E-01
DAV:  24    -0.307353685379E+03   -0.42569E-03   -0.16378E-03 28032   0.283E-01    0.377E-01
DAV:  25    -0.307353188758E+03    0.49662E-03   -0.30567E-03 27352   0.387E-01    0.159E-01
DAV:  26    -0.307353346182E+03   -0.15742E-03   -0.98190E-04 28128   0.292E-01    0.152E-01
DAV:  27    -0.307353567085E+03   -0.22090E-03   -0.27511E-04 24328   0.177E-01    0.111E-01
DAV:  28    -0.307353620518E+03   -0.53433E-04   -0.25878E-04 18896   0.119E-01    0.968E-02
DAV:  29    -0.307353725832E+03   -0.10531E-03   -0.15157E-04 21688   0.905E-02    0.104E-01
DAV:  30    -0.307353846605E+03   -0.12077E-03   -0.12527E-04 15936   0.976E-02    0.676E-02
DAV:  31    -0.307353922301E+03   -0.75696E-04   -0.52299E-05 15224   0.755E-02    0.579E-02
DAV:  32    -0.307353956019E+03   -0.33718E-04   -0.32022E-05 13680   0.639E-02    0.646E-02
DAV:  33    -0.307353999798E+03   -0.43779E-04   -0.94026E-06 11248   0.523E-02    0.620E-02
DAV:  34    -0.307354100627E+03   -0.10083E-03   -0.36519E-05 13600   0.573E-02    0.516E-02
DAV:  35    -0.307354328945E+03   -0.22832E-03   -0.12401E-04 14472   0.100E-01    0.494E-02
DAV:  36    -0.307354500935E+03   -0.17199E-03   -0.15345E-04 20104   0.894E-02    0.494E-02
DAV:  37    -0.307354557730E+03   -0.56794E-04   -0.68963E-05 14128   0.579E-02    0.501E-02
DAV:  38    -0.307354649617E+03   -0.91888E-04   -0.35048E-05 13592   0.605E-02    0.407E-02
DAV:  39    -0.307354900721E+03   -0.25110E-03   -0.27125E-04 16808   0.104E-01    0.387E-02
DAV:  40    -0.307355159893E+03   -0.25917E-03   -0.50605E-04 20128   0.154E-01    0.365E-02
DAV:  41    -0.307355335972E+03   -0.17608E-03   -0.40010E-04 20528   0.113E-01    0.303E-02
DAV:  42    -0.307355430991E+03   -0.95019E-04   -0.19306E-04 16032   0.712E-02    0.269E-02
DAV:  43    -0.307355481850E+03   -0.50860E-04   -0.41116E-05 14640   0.607E-02    0.254E-02
DAV:  44    -0.307355537659E+03   -0.55808E-04   -0.43803E-05 14448   0.626E-02    0.250E-02
DAV:  45    -0.307355568386E+03   -0.30727E-04   -0.34946E-05 14408   0.582E-02    0.286E-02
DAV:  46    -0.307355591660E+03   -0.23274E-04   -0.28649E-05 13152   0.543E-02    0.275E-02
DAV:  47    -0.307355649633E+03   -0.57973E-04   -0.17501E-04 15280   0.993E-02    0.239E-02
DAV:  48    -0.307355695451E+03   -0.45818E-04   -0.11751E-04 18248   0.836E-02    0.208E-02
DAV:  49    -0.307355717734E+03   -0.22284E-04   -0.76274E-05 13952   0.710E-02    0.192E-02
DAV:  50    -0.307355733974E+03   -0.16240E-04   -0.64377E-05 13768   0.576E-02    0.169E-02
DAV:  51    -0.307355736852E+03   -0.28774E-05   -0.10420E-05 11256   0.482E-02
   1 F= -.30735574E+03 E0= -.30735574E+03  d E =-.118033E-08  mag=     4.0000

CeSbF9, as DFT relaxed it:
P-1; a 5.326, b 7.642, c 8.128, α 116.0, β 93.1, γ 94.0
Ce 2i 0.718 0.319 0.356
Sb 2i 0.824 0.163 0.797
F 2i 0.493 0.985 0.221
F 2i 0.852 0.728 0.201
F 2i 0.061 0.512 0.361
F 2i 0.258 0.884 0.451
F 2i 0.957 0.911 0.705
F 2i 0.403 0.368 0.534
F 2i 0.678 0.395 0.890
F 2i 0.453 0.292 0.160
F 2i 0.107 0.816 0.960
Ce has 8 F at 2.00–2.57 Å; Sb has 6 F at 1.85–1.94 Å.

The relaxation of CeSbF9 on the coarser k-mesh, printed by the script:
step   energy/eV  volume/Å³  force/(eV/Å)  pressure/GPa  cycles
   1  -231.58633    295.721        0.6542         3.484      38
   2  -231.57516    301.672         0.628           2.7      31
   3   -231.6732    293.395        0.0966         0.143      16
   4  -231.67836    297.945        0.0969         -0.23      19
   5   -231.6899    297.268        0.0355         0.147      14
   6   -231.6897     295.29        0.0331         0.046      16

VASP's OSZICAR for CeSbF9, on the final 5×4×3 k-mesh:
DAV:   2    -0.338874149081E+03   -0.52984E+02   -0.17878E+03 11052   0.854E+02    0.115E+02
DAV:   3    -0.327122328006E+03    0.11752E+02   -0.32178E+02 14212   0.132E+02    0.191E+02
DAV:   4    -0.357677483865E+03   -0.30555E+02   -0.26956E+01 14508   0.575E+01    0.156E+02
DAV:   5    -0.361441290634E+03   -0.37638E+01   -0.51273E+00 14500   0.206E+01    0.228E+02
DAV:   6    -0.244123243523E+03    0.11732E+03   -0.12620E+02 14188   0.178E+02    0.511E+01
DAV:   7    -0.239611220776E+03    0.45120E+01   -0.54864E+01 14404   0.390E+01    0.218E+02
DAV:   8    -0.242549106368E+03   -0.29379E+01   -0.28608E+00 13828   0.147E+01    0.163E+02
DAV:   9    -0.243557428542E+03   -0.10083E+01   -0.29016E-01 14468   0.385E+00    0.150E+02
DAV:  10    -0.242947418748E+03    0.61001E+00   -0.51183E-02 14244   0.253E+00    0.161E+02
DAV:  11    -0.242969896044E+03   -0.22477E-01   -0.20270E-02 14476   0.122E+00    0.168E+02
DAV:  12    -0.235503443480E+03    0.74665E+01   -0.36909E+00 12620   0.154E+01    0.152E+01
DAV:  13    -0.235686547292E+03   -0.18310E+00   -0.15081E+00 14356   0.121E+01    0.628E+01
DAV:  14    -0.236798559702E+03   -0.11120E+01   -0.28167E-01 12956   0.448E+00    0.336E+01
DAV:  15    -0.235353740780E+03    0.14448E+01   -0.19705E-01 12508   0.600E+00    0.142E+01
DAV:  16    -0.234812210395E+03    0.54153E+00   -0.17845E-01 14236   0.278E+00    0.868E+00
DAV:  17    -0.234704068646E+03    0.10814E+00   -0.34628E-02 13804   0.107E+00    0.847E+00
DAV:  18    -0.233573680957E+03    0.11304E+01   -0.17238E-01 12564   0.440E+00    0.744E+00
DAV:  19    -0.233016088622E+03    0.55759E+00   -0.25523E-01 13852   0.354E+00    0.990E+00
DAV:  20    -0.233078196494E+03   -0.62108E-01   -0.44657E-02 12772   0.142E+00    0.106E+01
DAV:  21    -0.232595780405E+03    0.48242E+00   -0.70048E-02 12732   0.340E+00    0.130E+01
DAV:  22    -0.232139779703E+03    0.45600E+00   -0.31307E-01 13116   0.741E+00    0.113E+01
DAV:  23    -0.231857463405E+03    0.28232E+00   -0.21363E-01 13236   0.373E+00    0.797E+00
DAV:  24    -0.231869962353E+03   -0.12499E-01   -0.64507E-02 12740   0.179E+00    0.612E+00
DAV:  25    -0.231877338935E+03   -0.73766E-02   -0.11118E-02 14460   0.663E-01    0.589E+00
DAV:  26    -0.231857632598E+03    0.19706E-01   -0.25085E-03 12556   0.487E-01    0.538E+00
DAV:  27    -0.231803487009E+03    0.54146E-01   -0.97432E-03 12908   0.142E+00    0.961E+00
DAV:  28    -0.231722913009E+03    0.80574E-01   -0.42715E-02 11788   0.272E+00    0.178E+01
DAV:  29    -0.231720925326E+03    0.19877E-02   -0.32486E-02 13900   0.882E-01    0.165E+01
DAV:  30    -0.231714862980E+03    0.60623E-02   -0.59268E-03 13108   0.103E+00    0.198E+01
DAV:  31    -0.231717799734E+03   -0.29368E-02   -0.96558E-03 12780   0.162E+00    0.212E+01
DAV:  32    -0.231717214540E+03    0.58519E-03   -0.10842E-02 14284   0.834E-01    0.240E+01
DAV:  33    -0.231714355818E+03    0.28587E-02   -0.15913E-03 13100   0.444E-01    0.237E+01
DAV:  34    -0.231734927762E+03   -0.20572E-01   -0.71701E-03 10652   0.165E+00    0.184E+01
DAV:  35    -0.231726210580E+03    0.87172E-02   -0.38986E-03 12748   0.644E-01    0.179E+01
DAV:  36    -0.231711205445E+03    0.15005E-01   -0.35160E-03 12548   0.980E-01    0.186E+01
DAV:  37    -0.231721496198E+03   -0.10291E-01   -0.69696E-03 11812   0.115E+00    0.191E+01
DAV:  38    -0.231703552692E+03    0.17944E-01   -0.10402E-02 13364   0.154E+00    0.156E+01
DAV:  39    -0.231698445218E+03    0.51075E-02   -0.82431E-03 13420   0.595E-01    0.138E+01
DAV:  40    -0.231697623225E+03    0.82199E-03   -0.13097E-03 12828   0.252E-01    0.138E+01
DAV:  41    -0.231698570546E+03   -0.94732E-03   -0.27561E-04 12140   0.196E-01    0.135E+01
DAV:  42    -0.231693483473E+03    0.50871E-02   -0.22972E-03 10788   0.931E-01    0.116E+01
DAV:  43    -0.231692171593E+03    0.13119E-02   -0.37657E-03 13196   0.379E-01    0.112E+01
DAV:  44    -0.231692041322E+03    0.13027E-03   -0.50607E-04 14052   0.173E-01    0.109E+01
DAV:  45    -0.231691693842E+03    0.34748E-03   -0.12429E-04 10196   0.148E-01    0.104E+01
DAV:  46    -0.231690426376E+03    0.12675E-02   -0.85525E-04 12668   0.546E-01    0.883E+00
DAV:  47    -0.231690029205E+03    0.39717E-03   -0.17115E-03 13300   0.457E-01    0.848E+00
DAV:  48    -0.231690108665E+03   -0.79460E-04   -0.61639E-04 11324   0.199E-01    0.821E+00
DAV:  49    -0.231690152962E+03   -0.44297E-04   -0.40696E-04 12604   0.200E-01    0.651E+00
DAV:  50    -0.231690561728E+03   -0.40877E-03   -0.45771E-04 10364   0.229E-01    0.380E+00
DAV:  51    -0.231690083377E+03    0.47835E-03   -0.34410E-04 11828   0.179E-01    0.262E+00
DAV:  52    -0.231691518114E+03   -0.14347E-02   -0.34391E-04 11092   0.276E-01    0.275E+00
DAV:  53    -0.231690212294E+03    0.13058E-02   -0.20853E-04 10268   0.251E-01    0.158E+00
DAV:  54    -0.231689904841E+03    0.30745E-03   -0.41452E-04 13500   0.111E-01    0.125E+00
DAV:  55    -0.231689857675E+03    0.47166E-04   -0.52242E-05  9652   0.482E-02    0.126E+00
DAV:  56    -0.231689765919E+03    0.91756E-04   -0.36773E-06  5052   0.432E-02    0.121E+00
DAV:  57    -0.231689340380E+03    0.42554E-03   -0.18640E-04 10796   0.169E-01    0.803E-01
DAV:  58    -0.231689278958E+03    0.61422E-04   -0.24559E-04 12100   0.107E-01    0.567E-01
DAV:  59    -0.231689286886E+03   -0.79283E-05   -0.45975E-05  9636   0.531E-02    0.592E-01
DAV:  60    -0.231689287155E+03   -0.26859E-06   -0.33344E-06  5028   0.298E-02
   1 F= -.23168929E+03 E0= -.23168929E+03  d E =-.456761E-26

VSbF8, as DFT relaxed it:
P-1; a 5.113, b 5.200, c 10.817, α 77.0, β 90.0, γ 89.1
V 1c 0.000 0.500 0.000
V 1d 0.500 0.000 0.000
Sb 2i 0.253 0.418 0.680
F 2i 0.689 0.716 0.955
F 2i 0.812 0.205 0.975
F 2i 0.600 0.866 0.177
F 2i 0.889 0.427 0.178
F 2i 0.958 0.205 0.708
F 2i 0.089 0.695 0.567
F 2i 0.588 0.757 0.433
F 2i 0.451 0.394 0.295
V has 6 F at 1.89–1.96 Å; Sb has 6 F at 1.86–2.02 Å.

The relaxation of VSbF8 on the coarser k-mesh, printed by the script:
step   energy/eV  volume/Å³  force/(eV/Å)  pressure/GPa  cycles
   1  -182.67485    289.184        0.6442         1.985      33
   2  -182.68847    283.437        0.6682         2.334      19
   3  -182.76388    279.296        0.0917         0.024      19
   4  -182.76124    280.744        0.0759         0.011      19
   5  -182.76818    280.544        0.0332        -0.044      14
   6  -182.76691    280.213        0.0361        -0.004      20
   7  -182.76886    280.248        0.0116        -0.003      14

VASP's OSZICAR for VSbF8, on the final 5×5×2 k-mesh:
       N       E                     dE             d eps       ncg     rms          rms(c)
DAV:   1     0.389585220486E+04    0.38959E+04   -0.74023E+04 20896   0.119E+04
DAV:   2     0.122199390995E+04   -0.26739E+04   -0.24192E+04 21547   0.279E+03
DAV:   3     0.750009472731E+02   -0.11470E+04   -0.10832E+04 22252   0.882E+02
DAV:   4    -0.215739133472E+03   -0.29074E+03   -0.28148E+03 22427   0.458E+02
DAV:   5    -0.262623325933E+03   -0.46884E+02   -0.45821E+02 22540   0.253E+02
DAV:   6    -0.270538423901E+03   -0.79151E+01   -0.77863E+01 22672   0.977E+01    0.514E+01
DAV:   7    -0.182335965562E+03    0.88202E+02   -0.12252E+02 22120   0.128E+02    0.336E+01
DAV:   8    -0.181889160346E+03    0.44681E+00   -0.13567E+01 22672   0.969E+01    0.262E+01
DAV:   9    -0.182627971943E+03   -0.73881E+00   -0.15250E+01 22488   0.817E+01    0.202E+01
DAV:  10    -0.182356659128E+03    0.27131E+00   -0.76486E+00 22432   0.224E+01    0.167E+01
DAV:  11    -0.182628852199E+03   -0.27219E+00   -0.88559E-01 22144   0.165E+01    0.901E+00
DAV:  12    -0.182734924828E+03   -0.10607E+00   -0.78776E-01 22632   0.114E+01    0.361E+00
DAV:  13    -0.182748210894E+03   -0.13286E-01   -0.74336E-02 22656   0.327E+00    0.251E+00
DAV:  14    -0.182746995682E+03    0.12152E-02   -0.12173E-01 22000   0.822E+00    0.226E+00
DAV:  15    -0.182762037996E+03   -0.15042E-01   -0.72113E-02 22656   0.296E+00    0.716E-01
DAV:  16    -0.182763352502E+03   -0.13145E-02   -0.10047E-02 22112   0.208E+00    0.439E-01
DAV:  17    -0.182765691551E+03   -0.23390E-02   -0.86451E-03 22248   0.691E-01    0.291E-01
DAV:  18    -0.182766180101E+03   -0.48855E-03   -0.32992E-03 22656   0.601E-01    0.231E-01
DAV:  19    -0.182766571931E+03   -0.39183E-03   -0.25085E-03 20264   0.266E-01    0.226E-01
DAV:  20    -0.182767354825E+03   -0.78289E-03   -0.13194E-02 21608   0.498E-01    0.172E-01
DAV:  21    -0.182767854460E+03   -0.49963E-03   -0.79823E-03 19064   0.431E-01    0.146E-01
DAV:  22    -0.182768180735E+03   -0.32628E-03   -0.74253E-03 21200   0.401E-01    0.114E-01
DAV:  23    -0.182768385278E+03   -0.20454E-03   -0.14430E-03 18952   0.248E-01    0.943E-02
DAV:  24    -0.182768465210E+03   -0.79932E-04   -0.79304E-04 14952   0.176E-01    0.981E-02
DAV:  25    -0.182768513908E+03   -0.48698E-04   -0.19234E-03 16056   0.228E-01    0.836E-02
DAV:  26    -0.182768552222E+03   -0.38313E-04   -0.19441E-03 18072   0.240E-01    0.397E-02
DAV:  27    -0.182768596022E+03   -0.43801E-04   -0.26924E-04 16616   0.119E-01    0.250E-02
DAV:  28    -0.182768606535E+03   -0.10513E-04   -0.41654E-05 11288   0.688E-02    0.193E-02
DAV:  29    -0.182768608732E+03   -0.21964E-05   -0.53635E-05  8609   0.635E-02
   1 F= -.18276861E+03 E0= -.18276861E+03  d E =-.641945E-21  mag=     3.9995

SbF5, as DFT relaxed it:
C2/m; a 9.319, b 13.958, c 4.889, α 90.0, β 98.7, γ 90.0
Sb 4i 0.739 0.000 0.252
Sb 4g 0.500 0.293 0.000
F 8j 0.119 0.905 0.882
F 8j 0.369 0.898 0.644
F 4i 0.647 0.000 0.887
F 8j 0.386 0.690 0.658
F 8j 0.626 0.792 0.866
F 4i 0.130 0.000 0.422
Sb has 6 F at 1.85–2.06 Å.

The relaxation of SbF5 on the coarser k-mesh, printed by the script:
step   energy/eV  volume/Å³  force/(eV/Å)  pressure/GPa  cycles
   1  -215.37875    328.009        0.6579         3.492       9
   2  -215.39051    321.491        0.6731         3.857      12
   3   -215.5336    316.619        0.1371         0.555      12
   4  -215.52612    312.943        0.0726         0.151      13
   5  -215.53857    313.435        0.0283         0.144      14
   6  -215.53985    315.524        0.0366        -0.191      14
   7  -215.54044    314.269        0.0183         0.071      14

VASP's OSZICAR for SbF5, on the final 5×3×3 k-mesh:
       N       E                     dE             d eps       ncg     rms          rms(c)
DAV:   1    -0.215692027812E+03   -0.21569E+03   -0.43859E+00  8032   0.503E+01    0.379E+00
DAV:   2    -0.215539493357E+03    0.15253E+00   -0.68461E-01  8304   0.259E+01    0.105E+00
DAV:   3    -0.215540611933E+03   -0.11186E-02   -0.15392E-01  8320   0.749E+00    0.938E-01
DAV:   4    -0.215542683654E+03   -0.20717E-02   -0.20287E-02  8312   0.126E+00    0.120E+00
DAV:   5    -0.215545713428E+03   -0.30298E-02   -0.58999E-03  7936   0.311E+00    0.486E-01
DAV:   6    -0.215543078623E+03    0.26348E-02   -0.15642E-02  7808   0.361E+00    0.103E+00
DAV:   7    -0.215543018992E+03    0.59631E-04   -0.12817E-03  8320   0.417E-01    0.728E-01
DAV:   8    -0.215543023434E+03   -0.44412E-05   -0.12799E-04  6816   0.127E-01    0.450E-01
DAV:   9    -0.215543104612E+03   -0.81178E-04   -0.19840E-04  7928   0.164E-01    0.674E-02
DAV:  10    -0.215543122148E+03   -0.17536E-04   -0.35116E-06  3352   0.397E-02    0.109E-01
DAV:  11    -0.215543110247E+03    0.11901E-04   -0.64225E-06  3328   0.685E-02    0.231E-02
DAV:  12    -0.215543104556E+03    0.56910E-05   -0.19711E-05  3936   0.661E-02
   1 F= -.21554310E+03 E0= -.21554310E+03  d E =-.109607E-29
